# More states and competing phases in DFT: LaYb2Ge3F19

DFT here is VASP in r²SCAN+rVV10.

Ge5F12, as DFT relaxed it:
P21/c; a 8.316, b 7.555, c 7.661, α 90.0, β 93.8, γ 90.0
Ge 4e 0.299 0.561 0.882
Ge 2b 0.500 0.000 0.000
Ge 4e 0.100 0.137 0.828
F 4e 0.164 0.061 0.618
F 4e 0.453 0.865 0.816
F 4e 0.360 0.166 0.911
F 4e 0.125 0.788 0.340
F 4e 0.151 0.120 0.266
F 4e 0.334 0.897 0.111
Ge has 2 to 6 F at 1.76–2.14 Å (uncounted ones from 2.23).

The relaxation of Ge5F12 on the coarser k-mesh, printed by the script:
step   energy/eV  volume/Å³  force/(eV/Å)  pressure/GPa  cycles
   1  -281.07623    526.595        0.1532        -0.936      12
   2  -281.15786    516.133        0.1626        -0.541      14
   3  -281.25878    499.403        0.1213        -0.348      13
   4  -281.31212    481.913        0.1034         0.066      17
   5  -281.31448    478.517        0.0481         0.058      13
   6  -281.31913    480.701        0.0304         0.086      12
   7  -281.31481    484.988        0.0397        -0.116      14
   8  -281.31979    482.413        0.0114        -0.161      13
   9  -281.32044    480.257        0.0181         0.046      12

VASP's OSZICAR for Ge5F12, on the final 3×3×3 k-mesh:
       N       E                     dE             d eps       ncg     rms          rms(c)
DAV:   1    -0.281297792414E+03   -0.28130E+03   -0.58639E+00  5160   0.248E+01    0.230E+00
DAV:   2    -0.281320622130E+03   -0.22830E-01   -0.10179E+00  5976   0.936E+00    0.269E+00
DAV:   3    -0.281325841771E+03   -0.52196E-02   -0.96018E-02  5848   0.222E+00    0.228E+00
DAV:   4    -0.281318293551E+03    0.75482E-02   -0.51327E-02  5272   0.487E+00    0.925E-01
DAV:   5    -0.281318757951E+03   -0.46440E-03   -0.19379E-02  5792   0.196E+00    0.242E-01
DAV:   6    -0.281318233150E+03    0.52480E-03   -0.35234E-03  6336   0.102E+00    0.136E-01
DAV:   7    -0.281318239762E+03   -0.66125E-05   -0.20592E-03  6760   0.441E-01    0.162E-01
DAV:   8    -0.281318288232E+03   -0.48470E-04   -0.95018E-04  6264   0.171E-01    0.115E-01
DAV:   9    -0.281318270515E+03    0.17716E-04   -0.83447E-05  3600   0.162E-01    0.549E-02
DAV:  10    -0.281318216398E+03    0.54117E-04   -0.42664E-05  3624   0.202E-01    0.434E-02
DAV:  11    -0.281318211939E+03    0.44586E-05   -0.16842E-05  2656   0.885E-02
   1 F= -.28131821E+03 E0= -.28131821E+03  d E =-.277544E-23

Ge7F16, as DFT relaxed it:
Cc; a 17.749, b 7.406, c 10.052, α 90.0, β 90.0, γ 90.0
Ge 4a 0.352 0.414 0.033
Ge 4a 0.064 0.333 0.601
Ge 4a 0.419 0.146 0.409
Ge 4a 0.281 0.942 0.197
Ge 4a 0.134 0.890 0.463
Ge 4a 0.207 0.429 0.309
Ge 4a 0.499 0.324 0.748
F 4a 0.419 0.456 0.794
F 4a 0.061 0.006 0.808
F 4a 0.441 0.142 0.689
F 4a 0.000 0.725 0.914
F 4a 0.500 0.427 0.586
F 4a 0.082 0.696 0.707
F 4a 0.274 0.508 0.652
F 4a 0.344 0.144 0.260
F 4a 0.350 0.329 0.481
F 4a 0.359 0.976 0.485
F 4a 0.212 0.996 0.351
F 4a 0.120 0.477 0.494
F 4a 0.270 0.615 0.405
F 4a 0.154 0.636 0.249
F 4a 0.228 0.123 0.109
F 4a 0.130 0.134 0.541
Ge has 2 to 6 F at 1.79–2.21 Å (uncounted ones from 2.19).

The relaxation of Ge7F16 on the coarser k-mesh, printed by the script:
step   energy/eV  volume/Å³  force/(eV/Å)  pressure/GPa  cycles
   1  -383.83958    686.825        0.2251        -0.883      13
   2  -383.89973    673.179        0.2089        -0.027      12
   3  -383.92774    667.828        0.0406        -0.379      14
   4  -383.93886    663.299         0.075        -0.173      13
   5  -383.94019    664.078        0.0257        -0.326      13
   6  -383.94339    662.221         0.024        -0.108      22
   7  -383.94308    662.221        0.0299        -0.184      11
   8  -383.93156    649.063        0.0302         0.411      13
   9  -383.94381     657.76        0.0254         0.287      13
  10  -383.94523    660.696        0.0109          -0.1      16

VASP's OSZICAR for Ge7F16, on the final 4×3×3 k-mesh:
       N       E                     dE             d eps       ncg     rms          rms(c)
DAV:   1    -0.383922258176E+03   -0.38392E+03   -0.78640E+00 13328   0.251E+01    0.223E+00
DAV:   2    -0.383944987431E+03   -0.22729E-01   -0.12489E+00 15968   0.980E+00    0.285E+00
DAV:   3    -0.383956436803E+03   -0.11449E-01   -0.13716E-01 14960   0.241E+00    0.254E+00
DAV:   4    -0.383945584470E+03    0.10852E-01   -0.52193E-02 13648   0.550E+00    0.147E+00
DAV:   5    -0.383947316939E+03   -0.17325E-02   -0.41630E-02 14680   0.189E+00    0.546E-01
DAV:   6    -0.383945858671E+03    0.14583E-02   -0.56898E-03 15928   0.152E+00    0.345E-01
DAV:   7    -0.383945245498E+03    0.61317E-03   -0.19508E-03 15872   0.956E-01    0.212E-01
DAV:   8    -0.383945063358E+03    0.18214E-03   -0.16076E-03 14888   0.662E-01    0.903E-02
DAV:   9    -0.383945254901E+03   -0.19154E-03   -0.22306E-03 15760   0.267E-01    0.107E-01
DAV:  10    -0.383945264711E+03   -0.98101E-05   -0.14703E-04  9616   0.756E-02    0.102E-01
DAV:  11    -0.383945267829E+03   -0.31186E-05   -0.57641E-06  5776   0.770E-02
   1 F= -.38394527E+03 E0= -.38394527E+03  d E =-.308528E-27

GeF2, as DFT relaxed it:
P212121; a 4.452, b 5.107, c 8.004, α 90.0, β 90.0, γ 90.0
Ge 4a 0.250 0.995 0.626
F 4a 0.430 0.768 0.785
F 4a 0.959 0.090 0.971
Ge has 3 F at 1.85–2.11 Å.

The relaxation of GeF2 on the coarser k-mesh, printed by the script:
step   energy/eV  volume/Å³  force/(eV/Å)  pressure/GPa  cycles
   1  -102.41257    206.769        0.1735        -0.963       9
   2  -102.44836    202.661        0.1808        -0.749      13
   3  -102.51769     192.75        0.1504        -0.367      11
   4  -102.54576    187.413        0.1503          0.05      11
   5  -102.55631    183.041        0.0881         0.237      12
   6  -102.55778    181.571        0.0218         0.027      12
   7  -102.55874    181.951        0.0145        -0.012      11

VASP's OSZICAR for GeF2, on the final 5×5×3 k-mesh:
       N       E                     dE             d eps       ncg     rms          rms(c)
DAV:   1    -0.102556995470E+03   -0.10256E+03   -0.21606E+00  3920   0.232E+01    0.124E+00
DAV:   2    -0.102557042505E+03   -0.47035E-04   -0.24612E-01  4472   0.947E+00    0.996E-01
DAV:   3    -0.102559312967E+03   -0.22705E-02   -0.41530E-02  4328   0.190E+00    0.625E-01
DAV:   4    -0.102559297619E+03    0.15348E-04   -0.56405E-03  4336   0.877E-01    0.176E-01
DAV:   5    -0.102559300679E+03   -0.30598E-05   -0.89921E-04  4136   0.417E-01    0.520E-02
DAV:   6    -0.102559271755E+03    0.28924E-04   -0.19476E-04  4352   0.218E-01    0.179E-02
DAV:   7    -0.102559260281E+03    0.11474E-04   -0.32264E-05  3728   0.845E-02    0.848E-03
DAV:   8    -0.102559252892E+03    0.73889E-05   -0.41965E-06  2048   0.274E-02    0.313E-03
DAV:   9    -0.102559253332E+03   -0.43964E-06   -0.30999E-06  1936   0.390E-02
   1 F= -.10255925E+03 E0= -.10255925E+03  d E =-.215655E-16

Ge3F8, as DFT relaxed it:
P21/c; a 4.857, b 5.052, c 12.606, α 90.0, β 112.0, γ 90.0
Ge 4e 0.626 0.911 0.668
Ge 2a 0.000 0.500 0.500
F 4e 0.220 0.805 0.556
F 4e 0.667 0.687 0.461
F 4e 0.015 0.553 0.361
F 4e 0.590 0.583 0.749
Ge has 3 or 6 F at 1.78–2.02 Å.

The relaxation of Ge3F8 on the coarser k-mesh, printed by the script:
step   energy/eV  volume/Å³  force/(eV/Å)  pressure/GPa  cycles
   1  -178.54709     310.89         0.167        -0.269      30
   2  -178.61077    304.711         0.176        -0.772      13
   3  -178.68681    294.657        0.1812        -0.107      13
   4  -178.71316    286.347         0.119         0.483      13
   5  -178.70029    280.819        0.0667         0.691      11
   6  -178.70548    280.608        0.0411         0.565      12
   7  -178.71439    282.932        0.0267         0.513      12
   8  -178.71608    282.932        0.0289         0.416      21
   9  -178.71806    288.627         0.023        -0.096      14
  10  -178.71935    286.752        0.0222        -0.018      12

VASP's OSZICAR for Ge3F8, on the final 5×5×2 k-mesh:
       N       E                     dE             d eps       ncg     rms          rms(c)
DAV:   1    -0.178708543769E+03   -0.17871E+03   -0.39070E+00  6176   0.244E+01    0.187E+00
DAV:   2    -0.178720785449E+03   -0.12242E-01   -0.63022E-01  7240   0.939E+00    0.277E+00
DAV:   3    -0.178727070146E+03   -0.62847E-02   -0.41306E-02  6896   0.163E+00    0.278E+00
DAV:   4    -0.178726826225E+03    0.24392E-03   -0.25597E-03  7328   0.563E-01    0.287E+00
DAV:   5    -0.178720132883E+03    0.66933E-02   -0.20806E-02  7176   0.385E+00    0.193E+00
DAV:   6    -0.178726367461E+03   -0.62346E-02   -0.15468E-02  6536   0.310E+00    0.218E+00
DAV:   7    -0.178731227540E+03   -0.48601E-02   -0.90447E-03  7200   0.152E+00    0.196E+00
DAV:   8    -0.178728171515E+03    0.30560E-02   -0.41365E-03  6936   0.938E-01    0.184E+00
DAV:   9    -0.178727993588E+03    0.17793E-03   -0.24833E-04  7176   0.148E-01    0.181E+00
DAV:  10    -0.178727335145E+03    0.65844E-03   -0.11589E-04  6320   0.355E-01    0.169E+00
DAV:  11    -0.178723670229E+03    0.36649E-02   -0.32588E-03  6360   0.179E+00    0.125E+00
DAV:  12    -0.178723097171E+03    0.57306E-03   -0.70612E-04  7152   0.363E-01    0.115E+00
DAV:  13    -0.178723119345E+03   -0.22174E-04   -0.13313E-04  6544   0.735E-02    0.115E+00
DAV:  14    -0.178723104750E+03    0.14595E-04   -0.48494E-06  2800   0.386E-02    0.114E+00
DAV:  15    -0.178722912815E+03    0.19194E-03   -0.28492E-05  3544   0.134E-01    0.109E+00
DAV:  16    -0.178721168139E+03    0.17447E-02   -0.26516E-03  6344   0.149E+00    0.723E-01
DAV:  17    -0.178720037282E+03    0.11309E-02   -0.32254E-03  6432   0.163E+00    0.441E-01
DAV:  18    -0.178719846272E+03    0.19101E-03   -0.11658E-03  6848   0.717E-01    0.300E-01
DAV:  19    -0.178719856125E+03   -0.98531E-05   -0.50587E-04  7040   0.170E-01    0.129E-01
DAV:  20    -0.178719876346E+03   -0.20222E-04   -0.70265E-05  4576   0.146E-01    0.154E-01
DAV:  21    -0.178719871993E+03    0.43528E-05   -0.55817E-06  2680   0.247E-02
   1 F= -.17871987E+03 E0= -.17871987E+03  d E =-.134219E-23

YbF2, as DFT relaxed it:
Fm-3m; a 5.518, b 5.518, c 5.518, α 90.0, β 90.0, γ 90.0
Yb 4a 0.000 0.000 0.000
F 8c 0.250 0.250 0.750
Yb has 8 F at 2.39 Å.

The relaxation of YbF2 on the coarser k-mesh, printed by the script:
step  energy/eV  volume/Å³  force/(eV/Å)  pressure/GPa  cycles
   1  -52.48726     41.937             0         0.115      23
   2  -52.48249     42.781             0        -1.919      34
   3  -52.48695      42.01             0         -0.04      24

VASP's OSZICAR for YbF2, on the final 10×10×10 k-mesh:
       N       E                     dE             d eps       ncg     rms          rms(c)
DAV:   1     0.395838207153E+03    0.39584E+03   -0.17163E+04  9264   0.785E+03
DAV:   2     0.115330816962E+02   -0.38431E+03   -0.34088E+03  9168   0.127E+03
DAV:   3    -0.506649800046E+02   -0.62198E+02   -0.59900E+02  8392   0.263E+02
DAV:   4    -0.594770249990E+02   -0.88120E+01   -0.87267E+01  9184   0.101E+02
DAV:   5    -0.628479865000E+02   -0.33710E+01   -0.33560E+01 11720   0.411E+01
DAV:   6    -0.633537827367E+02   -0.50580E+00   -0.50550E+00 10344   0.230E+01    0.317E+01
DAV:   7    -0.531052997726E+02    0.10248E+02   -0.16202E+00  8784   0.242E+01    0.165E+01
DAV:   8    -0.525241133912E+02    0.58119E+00   -0.16789E+00  8880   0.251E+01    0.169E+01
DAV:   9    -0.526441404340E+02   -0.12003E+00   -0.12950E+00 10872   0.181E+01    0.345E+01
DAV:  10    -0.527251782841E+02   -0.81038E-01   -0.11189E-01 10664   0.489E+00    0.300E+01
DAV:  11    -0.526541727117E+02    0.71006E-01   -0.28649E-02  9760   0.410E+00    0.248E+01
DAV:  12    -0.526035832397E+02    0.50589E-01   -0.21383E-02  9592   0.342E+00    0.179E+01
DAV:  13    -0.524818204932E+02    0.12176E+00   -0.42147E-01  8448   0.159E+01    0.493E+00
DAV:  14    -0.524891573088E+02   -0.73368E-02   -0.28128E-02 10248   0.224E+00    0.493E+00
DAV:  15    -0.524881227227E+02    0.10346E-02   -0.19535E-03 10576   0.480E-01    0.566E+00
DAV:  16    -0.524893037107E+02   -0.11810E-02   -0.56689E-04 10176   0.756E-01    0.561E+00
DAV:  17    -0.524942669443E+02   -0.49632E-02   -0.15444E-02  8800   0.403E+00    0.243E+00
DAV:  18    -0.524932811380E+02    0.98581E-03   -0.20914E-03 10424   0.137E+00    0.144E+00
DAV:  19    -0.524932379875E+02    0.43150E-04   -0.32491E-04 11080   0.146E-01    0.139E+00
DAV:  20    -0.524932158249E+02    0.22163E-04   -0.32774E-05 11064   0.804E-02    0.147E+00
DAV:  21    -0.524938701938E+02   -0.65437E-03   -0.23031E-03  9904   0.155E+00    0.142E+00
DAV:  22    -0.524935240108E+02    0.34618E-03   -0.50053E-04  9872   0.734E-01    0.105E+00
DAV:  23    -0.524926998417E+02    0.82417E-03   -0.81027E-04  8504   0.102E+00    0.107E+00
DAV:  24    -0.524927221161E+02   -0.22274E-04   -0.12038E-03  9424   0.886E-01    0.106E+00
DAV:  25    -0.524927346233E+02   -0.12507E-04   -0.14126E-04 10136   0.392E-01    0.780E-01
DAV:  26    -0.524927988215E+02   -0.64198E-04   -0.35535E-04  8528   0.478E-01    0.586E-01
DAV:  27    -0.524927667368E+02    0.32085E-04   -0.36021E-05 10584   0.922E-02    0.693E-01
DAV:  28    -0.524927894374E+02   -0.22701E-04   -0.44588E-04  9232   0.657E-01    0.354E-01
DAV:  29    -0.524927810210E+02    0.84164E-05   -0.37540E-05 10488   0.144E-01    0.311E-01
DAV:  30    -0.524927865581E+02   -0.55371E-05   -0.10280E-05  9688   0.107E-01    0.267E-01
DAV:  31    -0.524927847751E+02    0.17830E-05   -0.38880E-06  9120   0.383E-02    0.260E-01
DAV:  32    -0.524927856096E+02   -0.83447E-06   -0.81020E-07  5848   0.339E-02
   1 F= -.52492786E+02 E0= -.52489341E+02  d E =-.688888E-02  mag=    -0.0409
